# Thermal expansion and heat capacity: Ta4Se3O19, polymorph S10

The nominal charges in Ta4Se3O19 are Ta +5, Se +6 and O -2.

Thermal expansion and heat capacity of polymorph S10, from harmonic phonons in the learned potential
| At 300 K | Value | Error bar | The bar covers |
| --- | --- | --- | --- |
| Volume expansion, first order (10⁻⁶/K) | 31.7 | ±29.6 | supercell, mesh and strain |
| Grüneisen parameter, αBV/Cv | 0.82 | ±0.71 | supercell, mesh and strain |
| Cp (J/(K mol of atoms)) | 19.00 | ±2.28 | supercell, mesh and strain; the expansion's bar |
| Vibrational entropy (J/(K mol of atoms)) | 22.33 | ±0.07 | supercell, mesh and strain |
| Static bulk modulus (GPa) | 55.4 | ±1.6 | supercell, mesh and strain |
| Cp (J/(g K)) | 0.391 | ±0.047 | supercell, mesh and strain; the expansion's bar |
| Debye temperature of the hot limit, from the mean square frequency (K) | 922 | not calculated | nothing |

Linear expansion of S10 at 300 K, to first order (10⁻⁶/K)
| Run | Along a | Along b | Along c | Least principal value | Middle | Greatest |
| --- | --- | --- | --- | --- | --- | --- |
| Main | −11.1 | 69.3 | −28.1 | −65.3 | −0.1 | 97.1 |
| Repeated with other settings | −18.5 | 77.7 | −0.9 | −65.2 | −0.2 | 126.7 |

Against temperature
| T (K) | Volume expansion, first order (10⁻⁶/K) | Volume expansion, quasi-harmonic over volume (10⁻⁶/K) | Cp, first order (J/(g K)) | Bulk modulus, quasi-harmonic over volume (GPa) |
| --- | --- | --- | --- | --- |
| 100 | 23.5 | none | 0.188 | none |
| 200 | 28.9 | none | 0.318 | none |
| 300 | 31.7 | none | 0.391 | none |

Sources of the error bar on the first-order volume expansion of S10, added in quadrature
| Source | Arithmetic | Change (10⁻⁶/K) |
| --- | --- | --- |
| supercell, mesh and strain | 61.34 − 31.72 | 29.62 |

Limits and warnings
No bar covers anharmonicity beyond the quasi-harmonic level or the functional's error.
For S10 the route over volume gave too little to compare with, so the expansion's bar lacks the two theories' difference, which may be its largest part.
With the force constants interpolated between the supercell's own wave vectors, S10 has imaginary modes down to 1.09i THz, which are left out of any sum that meets them. At q = (0, 1/2, 1/2) in the conventional cell's reciprocal axes, interpolation gives 0.83i THz, and a supercell that holds that wave vector gives 0.77i THz. So the structure may distort when cold, and values that hang on the lowest modes are unsure.
The potential has no spins, so magnetic order, its heat capacity and its coupling to the lattice are left out.
In S10 52% of the rms force at 100 K isn't harmonic, so its values at that temperature and above are rough.
No separate long-range electric term is added to the phonons, so the splitting of longitudinal from transverse optical modes is missing at Γ and rough near it.
Values above room temperature assume that the phase survives.

Wall time and hardware
The relaxation and the phonons at rest, under strain and at each volume, with their tests, in the learned potential, for S10 (52 atoms in the cell): 287 s on one H100 and 20 CPU cores, both shared with up to five other calculations.


